# A pull to the peak of the stress for S8: Bi3SbW3I32

Its self-consistent runs, the preliminary ones and those for corrections included. Energies and band edges depend on the cutoff and k-points, and different programs and functionals share no zero. A gap that is reported also takes in k-points off these meshes
| Program | Functional | Cutoff (eV) | Cell | Å³/atom | k-points | Energy (eV) | Band edges on its mesh (eV) | Pressure (GPa) | Largest force (eV/Å) |
| --- | --- | --- | --- | --- | --- | --- | --- | --- | --- |
| Our DFT code | r2scan+rvv10 | 500 | Bi3W3Sb1I32 | 41.014 | 7 | −315741.96885 | 5.2362 5.5118 | 0.000 | 0.0026 |
| Our DFT code | r2scan+rvv10 | 500 | Bi3W3Sb1I32 | 41.014 | 20 | −315741.97103 | 5.2413 5.5117 | −0.001 | 0.0060 |
| Our DFT code | r2scan+rvv10 | 500 | Bi3W3Sb1I32 | 41.014 | 22 | −315741.97212 | 5.2411 5.5121 | −0.001 | 0.0056 |
| Our DFT code | r2scan+rvv10 | 500 | Bi3W3Sb1I32 | 41.193 | 14 | −315741.96195 | 5.1757 5.5524 | −0.052 | 0.0015 |
| Our DFT code | r2scan+rvv10 | 500 | Bi3W3Sb1I32 | 41.606 | 14 | −315741.95100 | 5.0282 5.4325 | −0.175 | 0.0011 |
| Our DFT code | r2scan+rvv10 | 500 | Bi3W3Sb1I32 | 41.606 | 14 | −315741.95456 | 5.0497 5.4192 | −0.160 | 0.0011 |
| Our DFT code | r2scan+rvv10 | 500 | Bi3W3Sb1I32 | 41.191 | 14 | −315741.95695 | 5.1631 5.5582 | −0.050 | 0.0016 |
| Our DFT code | r2scan+rvv10 | 500 | Bi3W3Sb1I32 | 41.191 | 14 | −315741.95880 | 5.1748 5.5500 | −0.055 | 0.0016 |
| Our DFT code | r2scan+rvv10 | 500 | Bi3W3Sb1I32 | 41.191 | 14 | −315741.95689 | 5.1676 5.5532 | −0.049 | 0.0006 |
| Our DFT code | r2scan+rvv10 | 500 | Bi3W3Sb1I32 | 41.222 | 14 | −315741.96231 | 5.1694 5.5424 | −0.057 | 0.0011 |
| Our DFT code | r2scan+rvv10 | 500 | Bi3W3Sb1I32 | 41.822 | 14 | −315741.85393 | 4.9831 5.3782 | −0.171 | 0.0023 |
| Our DFT code | r2scan+rvv10 | 500 | Bi3W3Sb1I32 | 41.834 | 14 | −315741.85641 | 4.9741 5.3771 | −0.173 | 0.0010 |
| Our DFT code | r2scan+rvv10 | 500 | Bi3W3Sb1I32 | 41.811 | 14 | −315741.85675 | 4.9781 5.3850 | −0.168 | 0.0014 |
| Our DFT code | r2scan+rvv10 | 500 | Bi3W3Sb1I32 | 41.791 | 14 | −315741.85676 | 4.9839 5.3910 | −0.163 | 0.0024 |
| Our DFT code | r2scan+rvv10 | 500 | Bi3W3Sb1I32 | 42.481 | 14 | −315741.62931 | 4.8018 5.1938 | −0.260 | 0.0013 |
| Our DFT code | r2scan+rvv10 | 500 | Bi3W3Sb1I32 | 42.352 | 14 | −315741.63049 | 4.8388 5.2325 | −0.234 | 0.0007 |
| Our DFT code | r2scan+rvv10 | 500 | Bi3W3Sb1I32 | 42.370 | 14 | −315741.63041 | 4.8344 5.2271 | −0.235 | 0.0015 |
| Our DFT code | r2scan+rvv10 | 500 | Bi3W3Sb1I32 | 42.860 | 14 | −315741.30692 | 4.7485 5.0987 | −0.258 | 0.0011 |
| Our DFT code | r2scan+rvv10 | 500 | Bi3W3Sb1I32 | 43.258 | 14 | −315741.31528 | 4.6204 4.9862 | −0.329 | 0.0010 |
| Our DFT code | r2scan+rvv10 | 500 | Bi3W3Sb1I32 | 43.214 | 14 | −315741.31644 | 4.6356 4.9994 | −0.317 | 0.0005 |
| Our DFT code | r2scan+rvv10 | 500 | Bi3W3Sb1I32 | 44.004 | 14 | −315740.93714 | 4.4085 4.8114 | −0.332 | 0.0013 |
| Our DFT code | r2scan+rvv10 | 500 | Bi3W3Sb1I32 | 44.206 | 14 | −315740.94905 | 4.3200 4.7644 | −0.354 | 0.0009 |
| Our DFT code | r2scan+rvv10 | 500 | Bi3W3Sb1I32 | 44.446 | 14 | −315740.95451 | 4.2484 4.7126 | −0.371 | 0.0014 |
| Our DFT code | r2scan+rvv10 | 500 | Bi3W3Sb1I32 | 44.308 | 14 | −315740.96044 | 4.2860 4.7437 | −0.352 | 0.0019 |
| Our DFT code | r2scan+rvv10 | 500 | Bi3W3Sb1I32 | 44.275 | 14 | −315740.96180 | 4.2969 4.7528 | −0.340 | 0.0015 |
| Our DFT code | r2scan+rvv10 | 500 | Bi3W3Sb1I32 | 44.223 | 14 | −315740.96240 | 4.3134 4.7669 | −0.324 | 0.0007 |
| Our DFT code | r2scan+rvv10 | 500 | Bi3W3Sb1I32 | 45.122 | 14 | −315740.51682 | 4.0972 4.5801 | −0.273 | 0.0009 |
| Our DFT code | r2scan+rvv10 | 500 | Bi3W3Sb1I32 | 45.274 | 14 | −315740.58914 | 4.0439 4.5308 | −0.365 | 0.0014 |
| Our DFT code | r2scan+rvv10 | 500 | Bi3W3Sb1I32 | 45.084 | 14 | −315740.59483 | 4.0919 4.5760 | −0.342 | 0.0010 |
| Our DFT code | r2scan+rvv10 | 500 | Bi3W3Sb1I32 | 45.070 | 14 | −315740.59519 | 4.0953 4.5796 | −0.337 | 0.0005 |
| Our DFT code | r2scan+rvv10 | 500 | Bi3W3Sb1I32 | 45.876 | 14 | −315740.24655 | 3.8920 4.4185 | −0.302 | 0.0008 |
| Our DFT code | r2scan+rvv10 | 500 | Bi3W3Sb1I32 | 45.767 | 14 | −315740.25196 | 3.9138 4.4470 | −0.274 | 0.0013 |
| Our DFT code | r2scan+rvv10 | 500 | Bi3W3Sb1I32 | 45.782 | 14 | −315740.25351 | 3.9077 4.4432 | −0.266 | 0.0012 |
| Our DFT code | r2scan+rvv10 | 500 | Bi3W3Sb1I32 | 45.847 | 14 | −315740.25398 | 3.8917 4.4254 | −0.267 | 0.0015 |
| Our DFT code | r2scan+rvv10 | 500 | Bi3W3Sb1I32 | 45.954 | 14 | −315740.25447 | 3.8661 4.3969 | −0.270 | 0.0010 |
| Our DFT code | r2scan+rvv10 | 500 | Bi3W3Sb1I32 | 44.652 | 14 | −315740.77996 | 4.2044 4.6701 | −0.335 | 0.0005 |
| Our DFT code | r2scan+rvv10 | 500 | Bi3W3Sb1I32 | 45.523 | 14 | −315740.41586 | 3.9736 4.4834 | −0.326 | 0.0010 |
| Our DFT code | r2scan+rvv10 | 500 | Bi3W3Sb1I32 | 45.494 | 14 | −315740.41579 | 3.9813 4.4909 | −0.326 | 0.0015 |
| Our DFT code | r2scan+rvv10 | 500 | Bi3W3Sb1I32 | 45.285 | 14 | −315740.50433 | 4.0376 4.5340 | −0.334 | 0.0021 |
